# Charges and bonding: SrCuHg3Au2I12, polymorph S708

Calculated with VASP (r²SCAN+rVV10, r²SCAN and HSE06).

The nominal charges in SrCuHg3Au2I12 are Sr +2, Cu +2, Hg +2, Au +1 and I -1.

Charges and bonding of SrCuHg3Au2I12 in polymorph S708
Structure: S708 (P1), 38 atoms
Method: Bader basins of the density in r²SCAN with rVV10, by critic2

Bader charges (e) and basin volumes (Å³), as each element's mean (± is the change with lighter settings and to HSE06, and at least 0.01)
Sr: +1.54 ± 0.01, nominal charge +2, volume 20.9
Cu: +0.37 ± 0.02, nominal charge +2, volume 14.8
Hg: +0.45 ± 0.03, nominal charge +2, volume 26.9, sites from +0.42 to +0.47
Au: +0.01 ± 0.02, nominal charge +1, volume 25.9, sites from -0.09 to +0.17
I: -0.27 ± 0.01, nominal charge -1, volume 47.2, sites from -0.56 to -0.02
Nominal charges are assumed with the formula, for every polymorph alike, and need not be this structure's oxidation states

Hirshfeld charges (e), as each element's mean
Sr +0.22, Cu +0.10, Hg +0.30, Au +0.12, I -0.12

Least density on the line between neighbours (e/Å³), as a mean, with their mean distance and the ELF there
Au–I: 0.52 at 2.63 Å, ELF 0.47
Hg–I: 0.45 at 2.74 Å, ELF 0.43
Cu–I: 0.37 at 2.60 Å, ELF 0.29
Cu–Au: 0.28 at 2.68 Å, ELF 0.19
Cu–Cu: 0.27 at 2.53 Å, ELF 0.22
Au–Au: 0.23 at 2.98 Å, ELF 0.15
Sr–I: 0.12 at 3.36 Å, ELF 0.09
Sr–Au: 0.10 at 3.31 Å, ELF 0.07

Range of the smooth density's electrostatic energy at the nuclei, among each element's sites (eV; not core levels: no exchange, correlation or one-centre terms)
Sr 0.12, Cu 0.10, Hg 0.21, Au 1.74, I 1.39

Wall time and hardware
Rough PBE steps, only to start the orbitals (for the charges), in VASP at 600 eV, 38 atoms of S708 (P1), 8 k-points, 240 bands: 214 s on 60 CPU cores (Intel(R) Xeon(R) Processor)
r²SCAN+rVV10, self-consistent (for the charges), in VASP at 600 eV, 38 atoms of S708 (P1), 8 k-points, 240 bands: 884 s on 60 CPU cores (Intel(R) Xeon(R) Processor)
r²SCAN+rVV10, ELF of converged orbitals (for the charges), in VASP at 600 eV, 38 atoms of S708 (P1), 8 k-points, 240 bands: 13 s on 60 CPU cores (Intel(R) Xeon(R) Processor)
Rough PBE steps, only to start the orbitals (for the charges' error bars), in VASP at 500 eV, 38 atoms of S708 (P1), 2 k-points, 240 bands: 76 s on 30 CPU cores (Intel(R) Xeon(R) Processor)
r²SCAN, self-consistent (for the charges' error bars), in VASP at 500 eV, 38 atoms of S708 (P1), 2 k-points, 240 bands: 126 s on 30 CPU cores (Intel(R) Xeon(R) Processor)
HSE06, self-consistent from converged r²SCAN orbitals (for the charges' error bars), in VASP at 500 eV, 38 atoms of S708 (P1), 2 k-points, 225 bands: 489 s on 30 CPU cores (Intel(R) Xeon(R) Processor)
Bader basins in critic2, 38 atoms of S708 (P1), grid 128×200×216: 14.1 s with 16 CPU threads (Intel(R) Xeon(R) Processor)
Hirshfeld charges in critic2, 38 atoms of S708 (P1), grid 128×200×216: 22.9 s with 16 CPU threads (Intel(R) Xeon(R) Processor)
